# Excerpts of the magnetic runs: V2Fe5Te2S8 (part 1 of 4)

The nominal charges in V2Fe5Te2S8 are V +5, Fe +2, Te -2 and S -2.

Starting structure, polymorph S605, from a relaxation in r²SCAN+rVV10 that didn't meet its tolerances
atoms  volume (Å³ an atom)
34     17.880

Our DFT code, linear response in r²SCAN+U, polymorph S605, in a first state, with U in = Fe 4.0 eV, V 4.0 eV, cell repeated 2×1×1
Crystal: 68 atoms, lattice volume = 1215.855 Å³
The response gave no U.

Mean energy of the shell's filled levels (eV), polymorph S605, and the U at which r²SCAN+U meets HSE06: U in + (HSE06 − at U in) / (at U in + 1 − at U in)
element  measured from                      HSE06   at U in  at U in + 1  U (eV)
Fe       the mean of the filled S p levels  -1.068  -2.08    -2.681       2.32
V        the mean of the filled S p levels  1.39    0.592    0.241        1.72

Our DFT code, linear response in r²SCAN+U, polymorph S605, in the lowest state of the search below, with U in = Fe 2.32 eV, V 1.72 eV, cell repeated 2×1×1
Crystal: 68 atoms, lattice volume = 1215.855 Å³
The response gave no U.

Mean energy of the shell's filled levels (eV), polymorph S605, and the U at which r²SCAN+U meets HSE06: U in + (HSE06 − at U in) / (at U in + 1 − at U in)
element  measured from                      HSE06   at U in  at U in + 1  U (eV)
Fe       the mean of the filled S p levels  -0.638  -0.81    -1.502       2.07
V        the mean of the filled S p levels  0.682   0.86     0.698        none

U by element, polymorph S605. The U used comes from the state before the last search, as the mean over that element's sites, and the last column is how far it moves when recalculated in that search's lowest state
element  U used (eV)  from              change (eV)
Fe       2.32         matched to HSE06  -0.25
V        1.72         matched to HSE06  no usable value

Occupation-matrix control in r²SCAN+U, polymorph S605, V with 0 electrons: 1 of 1 starts converged (the shell has 1 high-spin filling), and the lowest 1 are listed. Heights are counted from the state that the search began with, which lies below them all
start           above lowest (eV an ion)  gap (eV)  moments (μB)
↑ none, ↓ none  0.0006                    0.00      S |m| 0.08 to 0.23 V |m| 1.75 to 1.89 Fe |m| 3.44 to 3.58

Occupation-matrix control in r²SCAN+U, polymorph S605, Fe with 6 electrons: 9 of 9 starts converged (the shell has 5 high-spin fillings), and the lowest 9 are listed. Heights are counted from the state that the search began with, which lies below them all
start                         above lowest (eV an ion)  gap (eV)  moments (μB)
↑ z2 xz yz xy, ↓ yz xy        0.0361                    0.00      S |m| 0.05 to 0.23 V |m| 1.80 to 1.99 Fe |m| 3.44 to 3.58
↑ z2 xz yz x2-y2 xy, ↓ yz     0.0384                    0.00      S |m| 0.05 to 0.23 V |m| 1.79 to 2.00 Fe |m| 3.45 to 3.58
↑ z2 xz yz x2-y2 xy, ↓ xz     0.0404                    0.00      S |m| 0.05 to 0.23 V |m| 1.80 to 1.99 Fe |m| 3.46 to 3.57
↑ z2 xz yz x2-y2 xy, ↓ x2-y2  0.0408                    0.00      S |m| 0.05 to 0.23 V |m| 1.80 to 2.02 Fe |m| 3.44 to 3.56
↑ z2 xz yz x2-y2 xy, ↓ xy     0.0434                    0.00      S |m| 0.05 to 0.23 V |m| 1.80 to 2.03 Fe |m| 3.46 to 3.58
↑ z2 xz yz xy, ↓ xz yz        0.0440                    0.00      S |m| 0.05 to 0.23 V |m| 1.80 to 1.95 Fe |m| 3.44 to 3.56
↑ z2 xz yz x2-y2 xy, ↓ z2     0.0445                    0.00      S |m| 0.05 to 0.23 V |m| 1.81 to 1.98 Fe |m| 3.48 to 3.56
↑ z2 xz yz, ↓ z2 xz yz        0.5515                    0.00      S |m| 0.00 to 0.11 V |m| 1.76 to 1.95 Fe |m| 0.01 to 3.47
↑ xz yz xy, ↓ xz yz xy        0.8343                    0.00      V |m| 1.80 to 2.00 Fe |m| 0.00 to 0.07

U-ramping in r²SCAN+U, polymorph S605
share of U  E (eV)        gap (eV)
0           -99017.2218   0.0
0.1         -99015.76734  0.0
0.2         -99014.43709  0.0
0.4         -99011.97318  0.0
0.6         -99009.71854  0.0
0.8         -99007.60101  0.0
1           -99005.64852  0.0

The routes to the ground state at that U, polymorph S605. Each is named for its start, which the run is free to leave. The fillings tried have the nominal charge's count of electrons, or one within an electron of it. Where none of them beat the state that the search began with, an element's lowest filling is that state's
route                          E (eV)        gap (eV)  moments (μB)
lowest of all                  -99006.37649  0.0       V +1.70,-1.89,-1.92,+1.71 Fe |m| 3.40 to 3.49
each element's lowest filling  -99005.63359  0.0       S |m| 0.05 to 0.23 V +1.79,+1.90,+1.82,+2.00 Fe |m| 3.45 to 3.58
Our code's search              -99006.37649  0.0       V +1.70,-1.89,-1.92,+1.71 Fe |m| 3.40 to 3.49
U-ramping                      -99005.64852  0.0       S |m| 0.05 to 0.23 V +1.85,+1.83,+1.82,+1.98 Fe |m| 3.47 to 3.57

Unlike fillings after relaxation of the cell and atoms in r²SCAN+U+D4, polymorph S605. The spin orders are calculated on filling 1
state                      atoms  volume (Å³ an atom)  space group  E (eV)        gap (eV)  moments (μB)
filling 1                  34     19.168               P1           -99012.15308  0.0       S |m| 0.06 to 0.20 V +1.84,+2.00,+1.84,+1.85 Fe |m| 3.54 to 3.59
filling 2 (stopped short)  34     17.88                P1           -99010.62048  0.0       S |m| 0.05 to 0.23 V +1.81,+1.97,+1.94,+1.85 Fe |m| 3.46 to 3.58
filling 3                  34     18.582               P1           -99009.16816  0.0       S |m| 0.00 to 0.12 V +1.98,+1.97,+1.82,+1.80 Fe |m| 0.01 to 3.53

The same in HSE06+D4, polymorph S605
state      E (eV)        gap (eV)  moments (μB)
filling 1  -98851.02457  0.0       S |m| 0.05 to 0.21 V +1.79,+1.91,+1.80,+1.81 Fe |m| 3.54 to 3.63
filling 3  -98847.35052  0.0       S |m| 0.01 to 0.12 V +1.97,+1.91,+1.78,+1.76 Fe |m| 0.01 to 3.56

The primitive cell to which the supercells and wavevectors below refer, and its spins, polymorph S605
a =   3.5391   0.0131   0.0232  (Å; length 3.539)
b =  -0.0225   6.3310  -0.0586  (Å; length 6.331)
c =  -0.2352  -2.0184  29.1031  (Å; length 29.174)
element  fractional position   moment (μB)
V        0.6941 0.9349 0.1992  +1.84
V        0.6981 0.7942 0.8103  +2.00
V        0.1941 0.4370 0.1991  +1.84
V        0.1973 0.2935 0.8128  +1.85
Fe       0.6959 0.9699 0.3039  +3.54
Fe       0.7066 0.7673 0.7066  +3.57
Fe       0.6977 0.0044 0.4042  +3.56
Fe       0.2084 0.5655 0.6058  +3.59
Fe       0.2020 0.5361 0.5045  +3.59
Fe       0.1958 0.4695 0.3039  +3.54
Fe       0.2065 0.2666 0.7075  +3.57
Fe       0.1979 0.5046 0.4042  +3.56
Fe       0.7087 0.0658 0.6057  +3.59
Fe       0.7017 0.0361 0.5046  +3.59

Collinear spin orders in r²SCAN+U, polymorph S605: the lowest 14 of 31, each against parallel spins in its own supercell (rows of the matrix on the primitive cell)
supercell    spins           above parallel (meV a primitive cell)  gap (eV)
100/010/001  uuuudduuddduud  -1007.702                              0.00
100/010/001  ududduududuudu  -820.178                               0.00
100/010/001  ududduuudduuud  -777.857                               0.00
100/010/001  uuuuuudduuuddu  -746.335                               0.00
100/010/001  uuudddddududdu  -639.855                               0.00
100/010/001  ududduduuududd  -637.908                               0.00
100/010/001  uduududduddddu  -634.911                               0.00
100/010/001  udududdduudddu  -622.673                               0.00
100/010/001  ududududududud  -616.218                               0.00
100/010/001  udddduuududddu  -543.075                               0.00
100/010/001  uudddduduuudud  -520.046                               0.00
100/010/001  uuddddddduuuuu  -515.500                               0.00
100/010/001  uuduuuuuuddddd  -471.100                               0.00
100/010/001  uuuuuududuudud  -469.065                               0.00

The order that is called the lowest from here on, polymorph S605
uuuudduuddduud in 100/010/001

Heisenberg fit, E = −Σ J s·s′ over pairs of unit spins within 11.75 Å, polymorph S605: 31 orders, rms energy 509.411 meV, rms miss of an order that is left out 28.635 meV
pair   distance (Å)  pairs a cell  J (meV)         error (meV)
Fe–Fe  2.92–2.95     6             -12.234         2.160
Fe–Fe  3.54–3.64     36            0.931           0.779
Fe–Fe  4.58–4.71     36            -5.328          0.386
Fe–Fe  5.05–5.14     6             -16.302         0.741
Fe–Fe  5.83–5.87     4             0.672           1.259
Fe–Fe  6.14–6.33     48            -0.518          0.692
Fe–Fe  6.81–7.00     58            -1.099          0.320
Fe–Fe  7.02–7.22     17            not determined
Fe–Fe  7.22–7.25     21            not determined
Fe–Fe  7.65–7.84     30            not determined
Fe–Fe  7.85–8.04     19            not determined
Fe–Fe  8.05–8.15     11            not determined
Fe–Fe  8.47–8.64     22            not determined
Fe–Fe  8.68–8.78     8             not determined
Fe–Fe  8.95–9.09     8             not determined
Fe–Fe  9.16–9.36     21            not determined
Fe–Fe  9.37–9.57     73            not determined
Fe–Fe  9.57–9.76     32            not determined
Fe–Fe  9.82–9.98     48            not determined
Fe–Fe  10.05–10.14   28            not determined
Fe–Fe  10.31–10.48   14            not determined
Fe–Fe  10.62–10.80   32            not determined
Fe–Fe  10.87–11.07   48            not determined
Fe–Fe  11.07–11.27   54            not determined
Fe–Fe  11.28–11.44   30            not determined
Fe–Fe  11.49–11.62   16            not determined
Fe–V   3.02–3.07     4             -16.553         2.281
Fe–V   4.62–4.80     23            -1.478          0.608
Fe–V   4.83–4.83     1             0.493           4.072
Fe–V   5.96–5.96     2             not determined
Fe–V   6.27–6.41     6             0.892           0.869
Fe–V   6.81–7.01     32            0.308           0.429
Fe–V   7.04–7.24     5             not determined
Fe–V   7.25–7.35     5             not determined
Fe–V   7.66–7.85     16            not determined
Fe–V   7.88–8.06     12            not determined
Fe–V   8.09–8.27     8             not determined
Fe–V   8.57–8.73     12            not determined
Fe–V   8.88–8.88     2             not determined
Fe–V   9.11–9.26     10            not determined
Fe–V   9.36–9.56     13            not determined
Fe–V   9.57–9.68     19            not determined
Fe–V   9.79–9.99     33            not determined
Fe–V   9.99–10.18    22            not determined
Fe–V   10.21–10.40   6             not determined
Fe–V   10.41–10.61   10            not determined
Fe–V   10.62–10.81   10            not determined
Fe–V   10.83–11.01   16            not determined
Fe–V   11.04–11.24   24            not determined
Fe–V   11.24–11.43   30            not determined
Fe–V   11.44–11.62   10            not determined
Fe–V   11.66–11.72   6             not determined
V–V    3.54–3.64     12            8.946           1.782
V–V    6.17–6.33     12            not determined
V–V    7.08–7.25     12            not determined
V–V    9.39–9.50     16            not determined
V–V    9.65–9.67     8             not determined
V–V    10.62–10.62   4             not determined
V–V    10.87–10.89   8             not determined
V–V    11.23–11.31   2             not determined




Classical Monte Carlo on the fitted couplings, without anisotropy, polymorph S605. Those that aren't determined keep the damped fit's own values. The order parameter m is the root of the spins' share in their strongest wavevector, and the other columns are the largest cell's. χ is from the net moment's mean square with nothing subtracted, so in a cell with a net moment it grows with the cell
T (K)  m, 896 spins  m, 1680 spins  m, 3584 spins  C (k_B a spin)  χ (μB/T a spin)  net moment / saturation  wavevector
47     0.758         0.765          0.697          0.89            0.0191           0.011                    0 0 0
58     0.729         0.771          0.743          1.15            0.015            0.010                    0 0 0.5
77     0.783         0.683          0.695          1.27            0.0165           0.012                    0 0 0
95.3   0.755         0.813          0.822          0.98            0.00516          0.007                    0 0 0.5
126    0.718         0.694          0.625          1.06            0.0115           0.013                    0 0 0.5
156    0.681         0.646          0.648          1.13            0.00802          0.012                    0 0 0.5
207    0.538         0.496          0.555          1.54            0.0141           0.019                    0 0 0
275    0.289         0.238          0.183          1.41            0.00406          0.011                    0 0 0
340    0.216         0.168          0.122          0.29            0.00359          0.012                    0 0.125 0
452    0.209         0.157          0.111          0.11            0.00333          0.013                    0.062 0 0
600    0.206         0.154          0.108          0.07            0.00254          0.013                    0 0.125 0

Peaks in that Monte Carlo, polymorph S605
spins  peak of m's variance (K)  maximum of smoothed C (K)  its height (k_B a spin)
896    84.8                      239                        1.87
1680   154.35                    239                        1.78
3584   152.96                    256                        1.80
peak of m's variance for 8 sets of couplings drawn from the fit's errors, each cooled through half as many temperatures, 896 spins (K): 34.36, 103.34, 35.08, 34.83, 110.88, 28.67, 21.89, 21.56
their standard deviation (K): 36.43
m at the lowest temperature (2 K), from the smallest cell to the largest: 0.869, 0.906, 0.897
the largest cell's strongest wavevector at the 46 temperatures below the peak: 0 0 0 at 24; 0 0 0.5 at 22
its highest m there: 0.937
changes of that wavevector where m > 0.7: 13.14–14.1 K, [0.0, 0.0, 0.0] to [0.0, 0.0, 0.5]; 14.1–15.13 K, [0.0, 0.0, 0.5] to [0.0, 0.0, 0.0]; 26.66–28.61 K, [0.0, 0.0, 0.0] to [0.0, 0.0, 0.5]; 43.74–50.0 K, [0.0, 0.0, 0.5] to [0.0, 0.0, 0.0]; 50.0–50.39 K, [0.0, 0.0, 0.0] to [0.0, 0.0, 0.5]; 117.78–135.68 K, [0.0, 0.0, 0.5] to [0.0, 0.0, 0.0]

The lowest order after its own relaxation in r²SCAN+U+D4, polymorph S605
state         atoms  volume (Å³ an atom)  space group  E (eV)        gap (eV)  moments (μB)
lowest order  34     18.81                P1           -99013.29438  0.0       S |m| 0.00 to 0.11 V +1.92,+1.94,+1.79,+1.79 Fe |m| 3.45 to 3.49



Our DFT code, the lowest of the runs with spin–orbit coupling, polymorph S605. Fully relativistic potentials give this energy a zero of its own.
  R²SCAN+U gives a shell that isn't half full too little orbital moment, in an f shell by several times, so its orbital and total
  moments here are unreliable
Magnetization: |M| = 0.5030 μB,  M = (-0.2654, +0.2942, +0.3098) μB
E sigma→0 (E₀):  -98941.918374 eV
--- Hubbard shell moments (per corrected site; Tr N in electrons; μ in μ_B) ---
  shell 0 (V): Tr N=3.6000  μ_S=(-1.2176, +1.3347, +1.4299)  μ_L=(+0.0181, -0.0157, -0.0137)  μ=(-1.1995, +1.3190, +1.4161)
  shell 1 (V): Tr N=3.6045  μ_S=(-1.2257, +1.3438, +1.4394)  μ_L=(+0.0177, -0.0326, -0.0186)  μ=(-1.2079, +1.3112, +1.4209)
  shell 2 (V): Tr N=3.5462  μ_S=(-1.1244, +1.2325, +1.3203)  μ_L=(+0.0211, -0.0184, -0.0118)  μ=(-1.1033, +1.2141, +1.3085)
  shell 3 (V): Tr N=3.5463  μ_S=(-1.1244, +1.2325, +1.3201)  μ_L=(+0.0201, -0.0226, -0.0164)  μ=(-1.1044, +1.2098, +1.3037)
  shell 4 (Fe): Tr N=6.3865  μ_S=(+1.8705, -2.0500, -2.1965)  μ_L=(+0.0341, -0.0241, -0.0360)  μ=(+1.9047, -2.0742, -2.2325)
  (the other shells' lines are left out)

On the structure relaxed in HSE06+D4, polymorph S605 (34 atoms, P1, 17.812 Å³ an atom). The gaps are between the points of a coarse k-mesh, and so are upper limits
method and order          E (eV)        gap (eV)  net moment (μB)  moments (μB)
HSE06+D4, lowest order    -98842.14374  0.0       2.67             V -1.67,+0.26,+1.76,+1.70 Fe |m| 0.00 to 3.46
HSE06+D4, parallel spins  -98851.26575  0.0       48.33            S |m| 0.04 to 0.23 V +1.86,+1.94,+1.75,+1.76 Fe |m| 3.49 to 3.60
runs in which some moments turned over or changed size, to under a third, and which so ended in another state than they started in: the first row
runs in which an ion fell to a lower spin than it had in that relaxation, so that their energies don't compare spin orders: the first row

The lowest order's own cell after that relaxation, and its moments over 0.3 μB, polymorph S605
a =   3.3587   0.0112   0.0223  (Å; length 3.359)
b =  -0.0244   6.2565  -0.0522  (Å; length 6.257)
c =  -0.2275  -1.9672  28.8342  (Å; length 28.902)
element  fractional position   moment (μB)
V        0.6931 0.9236 0.1993  +1.85
V        0.7041 0.7977 0.8114  +1.84
V        0.1962 0.4215 0.1951  +1.71
V        0.1996 0.2978 0.8139  +1.71
Fe       0.6968 0.9674 0.3005  -3.42
Fe       0.7121 0.7698 0.7088  -3.43
Fe       0.6999 0.0012 0.4028  +3.43
Fe       0.2042 0.5726 0.6072  +3.44
Fe       0.2057 0.5377 0.5052  -3.44
Fe       0.2017 0.4650 0.3015  -3.44
Fe       0.1976 0.2711 0.7095  -3.47
Fe       0.2022 0.5014 0.4032  +3.43
Fe       0.7040 0.0733 0.6069  +3.44
Fe       0.6994 0.0373 0.5050  -3.43

Our DFT code, HSE06+D4, polymorph S605: the lowest order once more, with slower mixing, since none of the final hybrid runs ended in it. It is on the structure that r²SCAN+U+D4 relaxed, at 500 eV and on a 3×2×1 k-mesh
Crystal: 34 atoms, lattice volume = 639.533 Å³
Magnetization: 1.0000 μB (186.5000 up, 185.5000 down)
Absolute magnetization: 46.9545 μB (∫|ρ↑−ρ↓|, with the PAW one-centre terms)
E sigma→0 (E₀):  -98852.544731 eV
gap on that mesh (eV): 0.000
element  moment in r²SCAN+U (μB)  in HSE06 (μB)
V        +1.92                    +1.90
V        +1.94                    +1.90
V        +1.79                    +1.75
V        +1.79                    +1.75
Fe       -3.46                    -3.47
Fe       -3.47                    -3.48
Fe       +3.45                    +3.47
Fe       +3.47                    +3.49
Fe       -3.46                    -3.48
Fe       -3.47                    -3.50
Fe       -3.49                    -3.52
Fe       +3.46                    +3.48
Fe       +3.47                    +3.49
Fe       -3.46                    -3.48
this energy is below that of the earlier row "HSE06+D4, lowest order", so that run had converged to an excited state, and isn't the hybrid's ground state

Starting structure, polymorph F3 (state F3-4), as r²SCAN+rVV10 relaxed it
atoms  volume (Å³ an atom)
34     17.497

Our DFT code, linear response in r²SCAN+U, polymorph F3, in a first state, with U in = Fe 4.0 eV, V 4.0 eV, cell repeated 2×1×1
Crystal: 68 atoms, lattice volume = 1189.810 Å³
The response gave no U.

Our DFT code, linear response in r²SCAN+U, polymorph F3, in the lowest state of an earlier search, with U in = Fe 4.0 eV, V 4.0 eV, cell repeated 2×1×1
Crystal: 68 atoms, lattice volume = 1189.810 Å³
V (atom 16 and its equivalents): n₀ = 3.7897, χ₀ = -0.2205 eV⁻¹, χ = -0.1115 eV⁻¹, U = 4.437 eV
V (atom 17 and its equivalents): n₀ = 3.5339, χ₀ = -0.3958 eV⁻¹, χ = -0.1455 eV⁻¹, U = 4.345 eV
V (atom 18 and its equivalents): n₀ = 3.7765, χ₀ = -0.2463 eV⁻¹, χ = -0.1148 eV⁻¹, U = 4.655 eV
V (atom 19 and its equivalents): n₀ = 3.5674, χ₀ = -0.3886 eV⁻¹, χ = -0.1462 eV⁻¹, U = 4.269 eV
Fe (atom 20 and its equivalents): n₀ = 5.9703, χ₀ = -0.3100 eV⁻¹, χ = -0.1396 eV⁻¹, U = 3.933 eV
Fe (atom 21 and its equivalents): n₀ = 6.4447, χ₀ = -0.2580 eV⁻¹, χ = -0.1126 eV⁻¹, U = 5.000 eV
Fe (atom 22 and its equivalents): n₀ = 6.2931, χ₀ = -0.1401 eV⁻¹, χ = -0.0860 eV⁻¹, U = 4.492 eV
Fe (atom 23 and its equivalents): n₀ = 6.2565, χ₀ = -0.3594 eV⁻¹, χ = -0.1354 eV⁻¹, U = 4.598 eV
(the other sites' lines are left out, though they count in each element's mean)

Our DFT code, linear response in r²SCAN+U, polymorph F3, in the lowest state of the search below, with U in = Fe 4.52 eV, V 4.43 eV, cell repeated 2×1×1
Crystal: 68 atoms, lattice volume = 1189.810 Å³
The response gave no U.



Occupation-matrix control in r²SCAN+U, polymorph F3, V with 0 electrons: 1 of 1 starts converged (the shell has 1 high-spin filling), and the lowest 1 are listed
start           above lowest (eV an ion)  gap (eV)  moments (μB)
↑ none, ↓ none  0.0000                    0.00      S |m| 0.02 to 0.11 V |m| 1.72 to 1.77 Fe |m| 3.05 to 3.51 Te |m| 0.25 to 0.32

Occupation-matrix control in r²SCAN+U, polymorph F3, Fe with 6 electrons: 9 of 9 starts converged (the shell has 5 high-spin fillings), and the lowest 9 are listed
start                         above lowest (eV an ion)  gap (eV)  moments (μB)
↑ z2 xz yz x2-y2 xy, ↓ xz     0.0000                    0.00      S |m| 0.01 to 0.11 V |m| 1.88 to 1.96 Fe |m| 3.11 to 3.51 Te |m| 0.21 to 0.30
↑ z2 xz yz x2-y2 xy, ↓ yz     0.0000                    0.00      S |m| 0.01 to 0.11 V |m| 1.88 to 1.96 Fe |m| 3.10 to 3.50 Te |m| 0.21 to 0.31
↑ z2 xz yz x2-y2 xy, ↓ xy     0.0000                    0.00      S |m| 0.01 to 0.11 V |m| 1.88 to 1.96 Fe |m| 3.10 to 3.50 Te |m| 0.21 to 0.31
↑ z2 xz yz x2-y2 xy, ↓ x2-y2  0.1339                    0.00      S |m| 0.00 to 0.17 V |m| 1.89 to 2.27 Fe |m| 3.14 to 3.53 Te |m| 0.01 to 0.12
↑ z2 xz yz x2-y2 xy, ↓ z2     0.2117                    0.00      S |m| 0.01 to 0.18 V |m| 1.90 to 2.34 Fe |m| 3.42 to 3.94
↑ xz yz x2-y2 xy, ↓ xz yz     0.3385                    0.00      S |m| 0.06 to 0.21 V |m| 1.86 to 1.93 Fe |m| 1.96 to 3.49 Te |m| 0.22 to 0.30
↑ z2 xz yz xy, ↓ xz yz        0.3632                    0.00      S |m| 0.03 to 0.28 V |m| 1.86 to 1.91 Fe |m| 1.94 to 3.48 Te |m| 0.22 to 0.30
↑ z2 xz yz, ↓ z2 xz yz        0.3854                    0.00      S |m| 0.00 to 0.21 V |m| 1.75 to 1.84 Fe |m| 0.01 to 3.47 Te |m| 0.08 to 0.15
↑ xz yz xy, ↓ xz yz xy        0.6246                    0.00      S |m| 0.00 to 0.11 V |m| 1.81 to 1.91 Fe |m| 0.01 to 3.08 Te |m| 0.11 to 0.13

U-ramping in r²SCAN+U, polymorph F3
share of U  E (eV)        gap (eV)
0           -99018.01272  0.0
0.1         -99013.99583  0.0
0.2         -99010.26884  0.0
0.4         -99003.51631  0.0
0.6         -98997.59631  0.0
0.8         -98992.91802  0.0
1           -98988.27934  0.0

The routes to the ground state at that U, polymorph F3. Each is named for its start, which the run is free to leave. The fillings tried have the nominal charge's count of electrons, or one within an electron of it. Where none of them beat the state that the search began with, an element's lowest filling is that state's
route                          E (eV)        gap (eV)  moments (μB)
lowest of all                  -98988.9461   0.0       S |m| 0.02 to 0.11 V -1.72,-1.73,-1.77,-1.75 Fe |m| 3.05 to 3.51 Te -0.32,-0.32,-0.29,-0.25
each element's lowest filling  -98988.79451  0.0       S |m| 0.01 to 0.11 V +1.92,+1.88,+1.96,+1.89 Fe |m| 3.11 to 3.51 Te -0.22,-0.22,-0.30,-0.21
Our code's search              -98988.24941  0.0       S |m| 0.00 to 0.22 V -2.23,-1.74,-2.27,-2.23 Fe |m| 3.01 to 3.90 Te -0.11,-0.21,-0.15,-0.20
U-ramping                      -98988.27934  0.0       S |m| 0.00 to 0.14 V -2.23,+1.85,+1.94,+0.17 Fe |m| 3.08 to 3.83 Te -0.31,-0.25,-0.27,-0.24

Unlike fillings after relaxation of the cell and atoms in r²SCAN+U+D4, polymorph F3. The spin orders are calculated on filling 1
state      atoms  volume (Å³ an atom)  space group  E (eV)        gap (eV)  moments (μB)
filling 1  34     20.551               P1           -98999.09535  0.0       S |m| 0.00 to 0.18 V +2.02,+2.04,+2.02,+2.00 Fe |m| 3.34 to 3.62 Te -0.10,-0.13,-0.08,-0.08
filling 2  34     20.551               P1           -98999.09343  0.0       S |m| 0.00 to 0.18 V +2.01,+2.04,+2.01,+2.00 Fe |m| 3.34 to 3.62 Te -0.09,-0.14,-0.08,-0.08
filling 3  34     20.552               P1           -98999.09495  0.0       S |m| 0.00 to 0.18 V +2.02,+2.04,+2.02,+2.00 Fe |m| 3.34 to 3.62 Te -0.09,-0.13,-0.08,-0.08

The primitive cell to which the supercells and wavevectors below refer, and its spins, polymorph F3
a =   5.9743   0.0499   0.0935  (Å; length 5.975)
b =   0.1012   7.2809  -0.0086  (Å; length 7.282)
c =   0.3549   1.8508  16.0685  (Å; length 16.179)
element  fractional position   moment (μB)
V        0.3135 0.1183 0.5521  +2.02
V        0.3363 0.2228 0.1720  +2.04
V        0.3315 0.4152 0.3614  +2.02
V        0.3427 0.7244 0.1712  +2.00
Fe       0.3320 0.9120 0.3617  +3.54
Fe       0.3666 0.0197 0.0020  +3.34
Fe       0.8118 0.1160 0.5519  +3.62
Fe       0.2596 0.8245 0.7191  +3.47
Fe       0.8293 0.4087 0.3550  +3.60
Fe       0.3138 0.6191 0.5536  +3.59
Fe       0.3727 0.5362 0.9931  +3.38
Fe       0.8080 0.6213 0.5531  +3.62
Fe       0.2654 0.3266 0.7340  +3.51
Fe       0.8453 0.7330 0.1703  +3.58

Collinear spin orders in r²SCAN+U, polymorph F3: the lowest 14 of 38, each against parallel spins in its own supercell (rows of the matrix on the primitive cell)
supercell    spins                         above parallel (meV a primitive cell)  gap (eV)
100/010/001  uuuuuuduuuuuuu                -76.370                                0.00
100/010/001  uuuuuuduuuuduu                -38.649                                0.00
100/010/001  uuuuuuuuuuuduu                3.129                                  0.00
100/010/001  uuuuddududdudu                21.393                                 0.00
100/010/001  udduuuduuuuuud                21.960                                 0.00
100/010/001  uuuuuududuudud                51.175                                 0.00
100/010/001  uuuuuuuuuuuuud                56.496                                 0.00
100/010/001  uuuuududuududu                95.043                                 0.00
100/010/001  uududdududuuud                124.178                                0.00
100/010/001  uddduddduuuduu                140.604                                0.00
200/010/001  uuuuududduddddddddduduudduud  144.165                                0.00
100/010/001  udddddudududdd                152.710                                0.00
100/010/001  uddddddduudddu                153.636                                0.00
100/010/001  uduuududdddudd                154.275                                0.00

Heisenberg fit, E = −Σ J s·s′ over pairs of unit spins within 7.0 Å, polymorph F3: 38 orders, rms energy 223.181 meV, rms miss of an order that is left out 99.663 meV
pair   distance (Å)  pairs a cell  J (meV)         error (meV)
Fe–Fe  2.95–3.02     2             not determined
Fe–Fe  3.21–3.22     1             not determined
Fe–Fe  3.42–3.61     6             9.953           4.236
Fe–Fe  3.62–3.75     5             not determined
Fe–Fe  4.24–4.42     4             not determined
Fe–Fe  4.45–4.65     12            not determined
Fe–Fe  4.66–4.80     15            2.075           1.624
Fe–Fe  5.01–5.01     1             not determined
Fe–Fe  5.75–5.78     2             not determined
Fe–Fe  5.98–6.15     13            not determined
Fe–Fe  6.20–6.35     4             not determined
Fe–Fe  6.52–6.71     6             not determined
Fe–Fe  6.72–6.92     19            not determined
Fe–Fe  6.92–6.99     17            not determined
Fe–V   2.97–3.01     6             -3.383          2.898
Fe–V   3.26–3.46     5             4.505           3.712
Fe–V   3.48–3.66     9             5.942           2.626
Fe–V   4.45–4.65     7             not determined
Fe–V   4.67–4.85     13            2.776           1.653
Fe–V   5.92–6.08     5             not determined
Fe–V   6.14–6.28     7             not determined
Fe–V   6.35–6.35     1             not determined
Fe–V   6.57–6.77     6             not determined
Fe–V   6.77–6.96     26            not determined
Fe–V   6.97–7.00     4             not determined
V–V    3.51–3.65     5             5.083           3.948
V–V    5.98–6.11     5             not determined
V–V    6.18–6.31     3             not determined
V–V    6.82–6.99     7             not determined

Our DFT code, HSE06, polymorph F3, a rival (uuuuuuduuuuduu in 100/010/001), run in supercell 100/010/001
Crystal: 34 atoms, lattice volume = 698.747 Å³
Magnetization: 29.0000 μB (200.5000 up, 171.5000 down)
Absolute magnetization: 46.7178 μB (∫|ρ↑−ρ↓|, with the PAW one-centre terms)
E sigma→0 (E₀):  -98835.977629 eV


No Monte Carlo for polymorph F3, as the fit doesn't determine the couplings: it misses an order that is left out by over two fifths of the rms energy
range of the orders' energies, a spin, over k_B (K): 395

Starting structure, polymorph S604, from a relaxation in r²SCAN+rVV10 that didn't meet its tolerances
atoms  volume (Å³ an atom)
34     17.822

Our DFT code, linear response in r²SCAN+U, polymorph S604, in a first state, with U in = Fe 4.0 eV, V 4.0 eV, cell repeated 2×1×1
Crystal: 68 atoms, lattice volume = 1211.911 Å³
V (atom 16 and its equivalents): n₀ = 3.6528, χ₀ = -0.9659 eV⁻¹, χ = -0.1585 eV⁻¹, U = 5.295 eV
V (atom 17 and its equivalents): n₀ = 3.6063, χ₀ = -0.8957 eV⁻¹, χ = -0.1715 eV⁻¹, U = 4.780 eV
V (atom 18 and its equivalents): n₀ = 3.4732, χ₀ = -0.3754 eV⁻¹, χ = -0.1439 eV⁻¹, U = 4.287 eV
V (atom 19 and its equivalents): n₀ = 3.4890, χ₀ = -0.3586 eV⁻¹, χ = -0.1394 eV⁻¹, U = 4.387 eV
Fe (atom 20 and its equivalents): n₀ = 6.3077, χ₀ = -0.1112 eV⁻¹, χ = -0.0758 eV⁻¹, U = 4.204 eV
Fe (atom 21 and its equivalents): n₀ = 6.3044, χ₀ = -0.1125 eV⁻¹, χ = -0.0760 eV⁻¹, U = 4.272 eV
Fe (atom 22 and its equivalents): n₀ = 6.2769, χ₀ = -0.1009 eV⁻¹, χ = -0.0712 eV⁻¹, U = 4.135 eV
Fe (atom 23 and its equivalents): n₀ = 6.2823, χ₀ = -0.1085 eV⁻¹, χ = -0.0742 eV⁻¹, U = 4.253 eV
(the other sites' lines are left out, though they count in each element's mean)

Our DFT code, linear response in r²SCAN+U, polymorph S604, in the lowest state of the search below, with U in = Fe 4.2 eV, V 4.69 eV, cell repeated 2×1×1
Crystal: 68 atoms, lattice volume = 1211.911 Å³
The response gave no U.
